# A search under pressure: GdHoScSnBr11

DFT here is VASP in r²SCAN+rVV10.

P1 at 5 GPa, as DFT relaxed it:
P-1; a 6.150, b 7.804, c 16.669, α 83.3, β 79.8, γ 71.4
Gd 2i 0.553 0.144 0.866
Ho 2i 0.459 0.351 0.134
Sc 2i 0.327 0.074 0.387
Sn 2i 0.309 0.575 0.396
Br 2i 0.824 0.358 0.765
Br 2i 0.174 0.155 0.233
Br 2i 0.405 0.206 0.701
Br 2i 0.792 0.517 0.137
Br 2i 0.027 0.616 0.589
Br 2i 0.594 0.260 0.300
Br 2i 0.737 0.332 0.964
Br 2i 0.484 0.209 0.503
Br 2i 0.268 0.182 0.034
Br 2i 0.802 0.019 0.128
Br 2i 0.004 0.077 0.596
Gd has 8 Br at 2.81–3.02 Å; Ho has 8 Br at 2.75–3.03 Å; Sc has 7 Br at 2.62–2.83 Å; Sn has 7 Br at 2.79–3.19 Å.

VASP's OSZICAR for P1 at 5 GPa, and the stress from its OUTCAR, to which the script adds a correction for the finite basis (the Pulay stress):
       N       E                     dE             d eps       ncg     rms          rms(c)
DAV:   1     0.353206649416E+04    0.35321E+04   -0.10401E+05 16982   0.494E+03
DAV:   2     0.588556919027E+03   -0.29435E+04   -0.27175E+04 18888   0.130E+03
DAV:   3    -0.359790814917E+03   -0.94835E+03   -0.89376E+03 18898   0.463E+02
DAV:   4    -0.574036135064E+03   -0.21425E+03   -0.19791E+03 18952   0.246E+02
DAV:   5    -0.610773202015E+03   -0.36737E+02   -0.35881E+02 18996   0.100E+02
DAV:   6    -0.618213619006E+03   -0.74404E+01   -0.72877E+01 19040   0.527E+01    0.142E+02
DAV:   7    -0.561327724538E+03    0.56886E+02   -0.46129E+01 17832   0.550E+01    0.760E+01
DAV:   8    -0.561286202632E+03    0.41522E-01   -0.12828E+01 18592   0.236E+01    0.748E+01
DAV:   9    -0.560960962293E+03    0.32524E+00   -0.57150E+00 19000   0.133E+01    0.660E+01
DAV:  10    -0.560851189634E+03    0.10977E+00   -0.59792E+00 18648   0.120E+01    0.228E+01
DAV:  11    -0.561006857237E+03   -0.15567E+00   -0.15938E+00 18652   0.772E+00    0.142E+01
DAV:  12    -0.561041570086E+03   -0.34713E-01   -0.38720E-01 18528   0.370E+00    0.262E+00
DAV:  13    -0.561053266880E+03   -0.11697E-01   -0.14784E-01 18920   0.200E+00    0.141E+00
DAV:  14    -0.561058054235E+03   -0.47874E-02   -0.70767E-02 18984   0.123E+00    0.151E+00
DAV:  15    -0.561060931428E+03   -0.28772E-02   -0.41176E-02 18910   0.989E-01    0.124E+00
DAV:  16    -0.561063338639E+03   -0.24072E-02   -0.23113E-02 19040   0.724E-01    0.389E-01
DAV:  17    -0.561064690923E+03   -0.13523E-02   -0.14063E-02 19020   0.561E-01    0.123E-01
DAV:  18    -0.561065564109E+03   -0.87319E-03   -0.91225E-03 19040   0.427E-01    0.673E-02
DAV:  19    -0.561066161187E+03   -0.59708E-03   -0.60414E-03 19024   0.359E-01    0.420E-02
DAV:  20    -0.561066568985E+03   -0.40780E-03   -0.40857E-03 19040   0.278E-01    0.298E-02
DAV:  21    -0.561066833709E+03   -0.26472E-03   -0.27089E-03 19040   0.241E-01    0.440E-02
DAV:  22    -0.561067014583E+03   -0.18087E-03   -0.18291E-03 19032   0.185E-01    0.475E-02
DAV:  23    -0.561067133161E+03   -0.11858E-03   -0.12071E-03 19024   0.157E-01    0.377E-02
DAV:  24    -0.561067212435E+03   -0.79274E-04   -0.79826E-04 18960   0.116E-01    0.318E-02
DAV:  25    -0.561067267720E+03   -0.55286E-04   -0.56173E-04 18408   0.104E-01    0.196E-02
DAV:  26    -0.561067302134E+03   -0.34414E-04   -0.34362E-04 16552   0.864E-02    0.794E-03
DAV:  27    -0.561067324473E+03   -0.22339E-04   -0.21978E-04 14272   0.653E-02    0.397E-03
DAV:  28    -0.561067337892E+03   -0.13419E-04   -0.13284E-04 12192   0.549E-02    0.410E-03
DAV:  29    -0.561067346322E+03   -0.84296E-05   -0.81288E-05 10544   0.440E-02
   1 F= -.56106735E+03 E0= -.56106735E+03  d E =-.955228E-17  mag=    14.0000
  in kB      47.92033    47.62292    48.46749    -0.05157    -0.11051     0.20167
  external pressure =       48.00 kB  Pullay stress =        0.00 kB

P2 at 5 GPa, as DFT relaxed it:
P1; a 6.151, b 7.801, c 16.673, α 83.3, β 79.8, γ 71.4
Gd 0.687 0.545 0.132
Gd 0.585 0.755 0.401
Ho 0.675 0.051 0.132
Ho 0.591 0.254 0.401
Sc 0.461 0.473 0.654
Sc 0.807 0.327 0.879
Sn 0.443 0.976 0.662
Sn 0.824 0.827 0.871
Br 0.958 0.759 0.032
Br 0.308 0.546 0.500
Br 0.539 0.608 0.968
Br 0.930 0.920 0.403
Br 0.161 0.016 0.856
Br 0.725 0.662 0.566
Br 0.342 0.884 0.132
Br 0.869 0.733 0.232
Br 0.617 0.610 0.769
Br 0.402 0.574 0.300
Br 0.108 0.785 0.676
Br 0.960 0.245 0.033
Br 0.312 0.053 0.502
Br 0.540 0.140 0.967
Br 0.933 0.417 0.395
Br 0.138 0.478 0.863
Br 0.732 0.194 0.566
Br 0.332 0.383 0.137
Br 0.868 0.218 0.233
Br 0.650 0.192 0.764
Br 0.398 0.079 0.302
Br 0.128 0.324 0.672
Gd has 8 Br at 2.81–3.04 Å; Ho has 8 Br at 2.75–3.02 Å; Sc has 7 Br at 2.62–2.83 Å; Sn has 7 Br at 2.79–3.19 Å.

VASP's OSZICAR for P2 at 5 GPa, and the stress from its OUTCAR, to which the script adds a correction for the finite basis (the Pulay stress):
       N       E                     dE             d eps       ncg     rms          rms(c)
DAV:   1     0.352971841082E+04    0.35297E+04   -0.10386E+05 16768   0.498E+03
DAV:   2     0.585795870731E+03   -0.29439E+04   -0.27197E+04 18832   0.128E+03
DAV:   3    -0.361762191592E+03   -0.94756E+03   -0.89274E+03 18916   0.461E+02
DAV:   4    -0.574957769389E+03   -0.21320E+03   -0.19670E+03 18926   0.247E+02
DAV:   5    -0.611017419868E+03   -0.36060E+02   -0.35228E+02 18948   0.100E+02
DAV:   6    -0.618257917553E+03   -0.72405E+01   -0.70917E+01 19040   0.512E+01    0.141E+02
DAV:   7    -0.561341006026E+03    0.56917E+02   -0.45853E+01 17864   0.550E+01    0.758E+01
DAV:   8    -0.561270768404E+03    0.70238E-01   -0.12607E+01 18552   0.237E+01    0.747E+01
DAV:   9    -0.560932369036E+03    0.33840E+00   -0.57697E+00 18992   0.134E+01    0.660E+01
DAV:  10    -0.560841967231E+03    0.90402E-01   -0.60084E+00 18564   0.121E+01    0.231E+01
DAV:  11    -0.560992162754E+03   -0.15020E+00   -0.16048E+00 18664   0.794E+00    0.139E+01
DAV:  12    -0.561027578322E+03   -0.35416E-01   -0.38353E-01 18464   0.364E+00    0.268E+00
DAV:  13    -0.561039972717E+03   -0.12394E-01   -0.15084E-01 18888   0.204E+00    0.135E+00
DAV:  14    -0.561044954119E+03   -0.49814E-02   -0.71307E-02 18960   0.124E+00    0.145E+00
DAV:  15    -0.561047716898E+03   -0.27628E-02   -0.41885E-02 18872   0.101E+00    0.128E+00
DAV:  16    -0.561050196067E+03   -0.24792E-02   -0.23601E-02 19016   0.731E-01    0.390E-01
DAV:  17    -0.561051553286E+03   -0.13572E-02   -0.14232E-02 19008   0.572E-01    0.134E-01
DAV:  18    -0.561052439451E+03   -0.88617E-03   -0.92878E-03 19038   0.428E-01    0.630E-02
DAV:  19    -0.561053038152E+03   -0.59870E-03   -0.60847E-03 19024   0.371E-01    0.439E-02
DAV:  20    -0.561053449038E+03   -0.41089E-03   -0.40850E-03 19014   0.276E-01    0.313E-02
DAV:  21    -0.561053717052E+03   -0.26801E-03   -0.27122E-03 19040   0.247E-01    0.369E-02
DAV:  22    -0.561053900638E+03   -0.18359E-03   -0.18622E-03 19004   0.182E-01    0.537E-02
DAV:  23    -0.561054023056E+03   -0.12242E-03   -0.12357E-03 19016   0.164E-01    0.311E-02
DAV:  24    -0.561054102773E+03   -0.79716E-04   -0.80798E-04 18920   0.118E-01    0.308E-02
DAV:  25    -0.561054155558E+03   -0.52785E-04   -0.53371E-04 18392   0.106E-01    0.264E-02
DAV:  26    -0.561054188935E+03   -0.33377E-04   -0.33636E-04 16456   0.800E-02    0.197E-02
DAV:  27    -0.561054209782E+03   -0.20847E-04   -0.21158E-04 14384   0.711E-02    0.157E-02
DAV:  28    -0.561054222124E+03   -0.12342E-04   -0.12314E-04 12024   0.524E-02    0.875E-03
DAV:  29    -0.561054229622E+03   -0.74977E-05   -0.72280E-05 10184   0.469E-02
   1 F= -.56105423E+03 E0= -.56105423E+03  d E =-.181214E-14  mag=    14.0000
  in kB      47.88833    47.66111    48.49154    -0.04079    -0.13658     0.20815
  external pressure =       48.01 kB  Pullay stress =        0.00 kB

P3 at 5 GPa, as DFT relaxed it:
P-1; a 6.152, b 7.798, c 16.679, α 83.3, β 79.8, γ 71.4
Gd 2i 0.451 0.353 0.134
Ho 2i 0.543 0.146 0.866
Sc 2i 0.327 0.072 0.387
Sn 2i 0.309 0.575 0.396
Br 2i 0.822 0.348 0.765
Br 2i 0.174 0.146 0.233
Br 2i 0.402 0.208 0.701
Br 2i 0.796 0.519 0.135
Br 2i 0.026 0.616 0.591
Br 2i 0.592 0.261 0.300
Br 2i 0.733 0.322 0.965
Br 2i 0.483 0.210 0.503
Br 2i 0.265 0.173 0.034
Br 2i 0.799 0.016 0.130
Br 2i 0.005 0.077 0.595
Gd has 8 Br at 2.81–3.04 Å; Ho has 8 Br at 2.76–3.01 Å; Sc has 7 Br at 2.62–2.83 Å; Sn has 7 Br at 2.79–3.18 Å.

VASP's OSZICAR for P3 at 5 GPa, and the stress from its OUTCAR, to which the script adds a correction for the finite basis (the Pulay stress):
       N       E                     dE             d eps       ncg     rms          rms(c)
DAV:   1     0.353979070167E+04    0.35398E+04   -0.10355E+05 16724   0.495E+03
DAV:   2     0.594959758203E+03   -0.29448E+04   -0.27216E+04 18850   0.129E+03
DAV:   3    -0.359275272357E+03   -0.95424E+03   -0.90031E+03 18854   0.462E+02
DAV:   4    -0.574667835686E+03   -0.21539E+03   -0.19946E+03 18984   0.249E+02
DAV:   5    -0.610831545611E+03   -0.36164E+02   -0.35306E+02 18984   0.991E+01
DAV:   6    -0.618222237946E+03   -0.73907E+01   -0.72365E+01 19040   0.527E+01    0.144E+02
DAV:   7    -0.561359868092E+03    0.56862E+02   -0.46665E+01 17968   0.552E+01    0.765E+01
DAV:   8    -0.561256191580E+03    0.10368E+00   -0.12185E+01 18512   0.239E+01    0.749E+01
DAV:   9    -0.560851397511E+03    0.40479E+00   -0.60692E+00 19016   0.135E+01    0.647E+01
DAV:  10    -0.560856185946E+03   -0.47884E-02   -0.58312E+00 18676   0.119E+01    0.225E+01
DAV:  11    -0.560980173146E+03   -0.12399E+00   -0.15148E+00 18788   0.810E+00    0.152E+01
DAV:  12    -0.561014115135E+03   -0.33942E-01   -0.34821E-01 18408   0.349E+00    0.216E+00
DAV:  13    -0.561025952478E+03   -0.11837E-01   -0.14419E-01 18920   0.203E+00    0.200E+00
DAV:  14    -0.561030764519E+03   -0.48120E-02   -0.70879E-02 18990   0.123E+00    0.197E+00
DAV:  15    -0.561033964922E+03   -0.32004E-02   -0.42377E-02 18912   0.101E+00    0.126E+00
DAV:  16    -0.561036421274E+03   -0.24564E-02   -0.23814E-02 19014   0.720E-01    0.315E-01
DAV:  17    -0.561037792709E+03   -0.13714E-02   -0.14728E-02 18998   0.570E-01    0.109E-01
DAV:  18    -0.561038716814E+03   -0.92410E-03   -0.95655E-03 19036   0.438E-01    0.506E-02
DAV:  19    -0.561039346201E+03   -0.62939E-03   -0.63359E-03 19030   0.366E-01    0.633E-02
DAV:  20    -0.561039786911E+03   -0.44071E-03   -0.43635E-03 19016   0.283E-01    0.382E-02
DAV:  21    -0.561040075374E+03   -0.28846E-03   -0.29007E-03 18974   0.244E-01    0.524E-02
DAV:  22    -0.561040264864E+03   -0.18949E-03   -0.19102E-03 19024   0.188E-01    0.802E-02
DAV:  23    -0.561040388345E+03   -0.12348E-03   -0.12502E-03 18960   0.158E-01    0.459E-02
DAV:  24    -0.561040469584E+03   -0.81240E-04   -0.81836E-04 18856   0.120E-01    0.347E-02
DAV:  25    -0.561040526446E+03   -0.56862E-04   -0.57610E-04 18400   0.101E-01    0.280E-02
DAV:  26    -0.561040562012E+03   -0.35566E-04   -0.35472E-04 16680   0.915E-02    0.238E-02
DAV:  27    -0.561040584668E+03   -0.22655E-04   -0.22864E-04 14430   0.634E-02    0.158E-02
DAV:  28    -0.561040597915E+03   -0.13247E-04   -0.13125E-04 11952   0.578E-02    0.865E-03
DAV:  29    -0.561040606125E+03   -0.82094E-05   -0.78791E-05 10348   0.439E-02
   1 F= -.56104061E+03 E0= -.56104061E+03  d E =-.200262E-40  mag=    14.0000
  in kB      47.95346    47.73336    48.55451    -0.03667    -0.13478     0.21086
  external pressure =       48.08 kB  Pullay stress =        0.00 kB

HoBr3 at 5 GPa, as DFT relaxed it:
Cmcm; a 3.817, b 11.821, c 8.754, α 90.0, β 90.0, γ 90.0
Ho 4c 0.000 0.244 0.250
Br 8f 0.500 0.360 0.436
Br 4c 0.000 0.425 0.750
Ho has 8 Br at 2.76–3.01 Å.

VASP's OSZICAR for HoBr3 at 5 GPa, and the stress from its OUTCAR, to which the script adds a correction for the finite basis (the Pulay stress):
       N       E                     dE             d eps       ncg     rms          rms(c)
DAV:   1    -0.160325641178E+03   -0.16033E+03   -0.24512E+00  3640   0.139E+01    0.235E+00
DAV:   2    -0.160219646680E+03    0.10599E+00   -0.16814E-01  3912   0.270E+00    0.125E+00
DAV:   3    -0.160210264910E+03    0.93818E-02   -0.72979E-02  3936   0.139E+00    0.966E-01
DAV:   4    -0.160210711756E+03   -0.44685E-03   -0.64472E-03  3752   0.451E-01    0.481E-01
DAV:   5    -0.160210822049E+03   -0.11029E-03   -0.14482E-03  3848   0.246E-01    0.387E-02
DAV:   6    -0.160210777416E+03    0.44633E-04   -0.11907E-04  3880   0.703E-02    0.207E-02
DAV:   7    -0.160210775580E+03    0.18357E-05   -0.33065E-05  3584   0.268E-02    0.147E-02
DAV:   8    -0.160210773968E+03    0.16123E-05   -0.18393E-06  1472   0.750E-03
   1 F= -.16021077E+03 E0= -.16021077E+03  d E =-.453651E-19
  in kB      49.67594    49.75473    49.99597     0.00000     0.00000     0.00000
  external pressure =       49.81 kB  Pullay stress =        0.00 kB

SnBr2 at 5 GPa, as DFT relaxed it:
Pnma; a 7.670, b 4.472, c 9.150, α 90.0, β 90.0, γ 90.0
Sn 4c 0.733 0.250 0.594
Br 4c 0.525 0.250 0.333
Br 4c 0.643 0.250 0.926
Sn has 7 Br at 2.87–3.15 Å.

VASP's OSZICAR for SnBr2 at 5 GPa, and the stress from its OUTCAR, to which the script adds a correction for the finite basis (the Pulay stress):
       N       E                     dE             d eps       ncg     rms          rms(c)
DAV:   1    -0.211039598877E+03   -0.21104E+03   -0.25870E+00  3000   0.139E+01    0.980E-01
DAV:   2    -0.211060663895E+03   -0.21065E-01   -0.24440E-01  3256   0.493E+00    0.720E-01
DAV:   3    -0.211078790503E+03   -0.18127E-01   -0.91698E-02  3464   0.199E+00    0.292E-01
DAV:   4    -0.211079620967E+03   -0.83046E-03   -0.73822E-03  3208   0.110E+00    0.212E-01
DAV:   5    -0.211079251999E+03    0.36897E-03   -0.80769E-03  3328   0.414E-01    0.694E-02
DAV:   6    -0.211079600223E+03   -0.34822E-03   -0.34078E-04  2688   0.207E-01    0.249E-02
DAV:   7    -0.211079424213E+03    0.17601E-03   -0.59303E-05  2616   0.132E-01    0.708E-03
DAV:   8    -0.211079399256E+03    0.24958E-04   -0.28942E-06  1360   0.634E-02    0.346E-03
DAV:   9    -0.211079385063E+03    0.14192E-04   -0.41779E-06  1528   0.248E-02    0.733E-04
DAV:  10    -0.211079381832E+03    0.32309E-05   -0.15153E-06  1344   0.350E-02
   1 F= -.21107938E+03 E0= -.21107938E+03  d E =-.588882E-17
  in kB      49.07473    49.36234    49.13215    -0.00000     0.00000     0.00000
  external pressure =       49.19 kB  Pullay stress =        0.00 kB

ScBr3 at 5 GPa, as DFT relaxed it:
R-3; a 6.346, b 6.346, c 17.413, α 90.0, β 90.0, γ 120.0
Sc 6c 0.333 0.667 0.333
Br 18f 0.667 0.001 0.247
Sc has 6 Br at 2.60 Å.

VASP's OSZICAR for ScBr3 at 5 GPa, and the stress from its OUTCAR, to which the script adds a correction for the finite basis (the Pulay stress):
       N       E                     dE             d eps       ncg     rms          rms(c)
DAV:   1    -0.120784838732E+03   -0.12078E+03   -0.17539E+00  6444   0.128E+01    0.115E+00
DAV:   2    -0.120740281806E+03    0.44557E-01   -0.12674E-01  6940   0.596E+00    0.347E-01
DAV:   3    -0.120741102363E+03   -0.82056E-03   -0.14153E-02  5604   0.755E-01    0.226E-01
DAV:   4    -0.120741576221E+03   -0.47386E-03   -0.50815E-03  6540   0.392E-01    0.691E-02
DAV:   5    -0.120741576779E+03   -0.55762E-06   -0.63728E-04  6292   0.257E-01    0.337E-02
DAV:   6    -0.120741577657E+03   -0.87839E-06   -0.72260E-05  6436   0.130E-01    0.696E-03
DAV:   7    -0.120741577190E+03    0.46739E-06   -0.45349E-06  3708   0.300E-02
   1 F= -.12074158E+03 E0= -.12074158E+03  d E =-.668193E-18
  in kB      47.53084    47.53084    47.49778    -0.00000     0.00000     0.00000
  external pressure =       47.52 kB  Pullay stress =        0.00 kB
